# A search for the full decomposition for F1-1: Na5Zn3CuSi3Se3Cl18

Its self-consistent runs, the preliminary ones and those for corrections included. Energies and band edges depend on the cutoff and k-points, and different programs and functionals share no zero
| Program | Functional | Cutoff (eV) | Cell | Å³/atom | k-points | Energy (eV) | Pressure (GPa) | Largest force (eV/Å) |
| --- | --- | --- | --- | --- | --- | --- | --- | --- |
| VASP | r2scan+rvv10 (spin) | 500 | Na1Cl1 | 21.943 | 10 | −13.30872 |  | 0.0000 |
| VASP | r2scan+rvv10 | 600 | Na1Cl1 | 21.407 | 8 | −13.31157 | 0.001 | 0.0000 |
| VASP | r2scan+rvv10 | 600 | Na1Cl1 | 21.407 | 22 | −13.31333 | 0.087 | 0.0000 |
| VASP | r2scan+rvv10 (spin) | 500 | Si4Cl16 | 35.023 | 6 | −155.75667 |  | 0.0757 |
| VASP | r2scan+rvv10 | 600 | Si4Cl16 | 27.499 | 4 | −156.29109 | −0.043 | 0.0112 |
| VASP | r2scan+rvv10 | 600 | Si4Cl16 | 27.277 | 5 | −156.29468 | 0.009 | 0.0015 |
| VASP | r2scan+rvv10 | 600 | Si4Cl16 | 27.277 | 15 | −156.29579 | 0.082 | 0.0023 |
| VASP | r2scan+rvv10 (spin) | 500 | Cu6Se4 | 17.336 | 8 | −121.78538 |  | 0.0428 |
| VASP | r2scan+rvv10 (spin) | 600 | Cu6Se4 | 17.065 | 12 | −121.77537 | 0.051 | 0.0055 |
| VASP | r2scan+rvv10 | 500 | Cu6Se4 | 17.065 | 26 | −121.79115 |  | 0.0293 |
| VASP | r2scan+rvv10 (spin) | 500 | Cu6Se4 | 17.065 | 26 | −121.79847 |  | 0.0218 |
| VASP | r2scan+rvv10 (spin) | 600 | Cu6Se4 | 17.065 | 42 | −121.77270 | −0.048 | 0.0100 |
| VASP | r2scan+rvv10 (spin) | 500 | Zn1Se1 | 22.706 | 10 | −24.29481 |  | 0.0000 |
| VASP | r2scan+rvv10 | 600 | Zn1Se1 | 22.578 | 8 | −24.25036 | −0.082 | 0.0000 |
| VASP | r2scan+rvv10 | 600 | Zn1Se1 | 22.578 | 22 | −24.31067 | −0.238 | 0.0000 |
| VASP | r2scan+rvv10 (spin) | 500 | Na8Zn4Cl16 | 25.112 | 5 | −203.49900 |  | 0.0384 |
| VASP | r2scan+rvv10 | 600 | Na8Zn4Cl16 | 24.111 | 4 | −203.59006 | −0.005 | 0.0064 |
| VASP | r2scan+rvv10 | 600 | Na8Zn4Cl16 | 24.111 | 12 | −203.60371 | 0.084 | 0.0069 |
| VASP | r2scan+rvv10 (spin) | 500 | Zn2Cl4 | 25.103 | 9 | −48.35465 |  | 0.0383 |
| VASP | r2scan+rvv10 | 600 | Zn2Cl4 | 23.560 | 6 | −48.38717 | 0.018 | 0.0022 |
| VASP | r2scan+rvv10 | 600 | Zn2Cl4 | 23.560 | 24 | −48.38867 | 0.080 | 0.0022 |
| VASP | r2scan+rvv10 (spin) | 500 | Si8Cu30 | 11.723 | 4 | −389.61395 |  | 0.0376 |
| VASP | r2scan+rvv10 | 600 | Si8Cu30 | 11.544 | 4 | −389.44534 | 0.117 | 0.0029 |
| VASP | r2scan+rvv10 (spin) | 500 | Si8Cu30 | 11.544 | 8 | −389.62526 |  | 0.0401 |
| VASP | r2scan+rvv10 | 500 | Si8Cu30 | 11.544 | 8 | −389.62529 |  | 0.0396 |
| VASP | r2scan+rvv10 | 600 | Si8Cu30 | 11.544 | 10 | −389.33447 | −0.018 | 0.0331 |
